# Phonons of S33 in DFT: CsPoF3

Calculated with VASP (r²SCAN+rVV10) and phonopy.

## The displacements

| Run | Atom | Displacement (Å) | Energy above the undisplaced cell (meV) | Restoring force over displacement (eV/Å²) | Electronic steps |
| --- | --- | --- | --- | --- | --- |
| 1 | F 1 | −0.0094 0.0177 −0.0003 | 0.99 | 6.549 | 11 |
| 2 | F 1 | −0.0006 −0.0018 −0.0199 | 0.83 | 4.260 | 11 |
| 3 | F 1 | −0.0165 −0.0113 0.0002 | 0.71 | 3.226 | 11 |
| 4 | F 3 | −0.0094 0.0177 −0.0003 | 0.88 | 4.412 | 11 |
| 5 | F 3 | −0.0006 −0.0018 −0.0199 | 0.71 | 3.905 | 11 |
| 6 | F 3 | −0.0165 −0.0113 0.0002 | 1.37 | 6.598 | 11 |
| 7 | F 5 | −0.0094 0.0177 −0.0003 | 0.82 | 4.717 | 11 |
| 8 | F 5 | −0.0006 −0.0018 −0.0199 | 0.75 | 3.902 | 11 |
| 9 | F 5 | −0.0165 −0.0113 0.0002 | 1.32 | 6.873 | 11 |
| 10 | F 7 | −0.0094 0.0177 −0.0003 | 1.18 | 6.270 | 11 |
| 11 | F 7 | −0.0006 −0.0018 −0.0199 | 0.94 | 4.395 | 11 |
| 12 | F 7 | −0.0165 −0.0113 0.0002 | 0.72 | 3.466 | 11 |
| 13 | F 9 | −0.0094 0.0177 −0.0003 | 0.41 | 2.456 | 11 |
| 14 | F 9 | −0.0006 −0.0018 −0.0199 | 0.35 | 1.804 | 11 |
| 15 | F 9 | −0.0165 −0.0113 0.0002 | 1.85 | 9.136 | 11 |
| 16 | F 11 | −0.0094 0.0177 −0.0003 | 0.52 | 2.733 | 11 |
| 17 | F 11 | −0.0006 −0.0018 −0.0199 | 0.62 | 1.933 | 11 |
| 18 | F 11 | −0.0165 −0.0113 0.0002 | 2.21 | 11.621 | 11 |
| 19 | F 13 | −0.0094 0.0177 −0.0003 | 0.75 | 3.219 | 11 |
| 20 | F 13 | −0.0006 −0.0018 −0.0199 | 0.68 | 2.991 | 11 |
| 21 | F 13 | −0.0165 −0.0113 0.0002 | 1.71 | 8.052 | 11 |
| 22 | F 15 | −0.0094 0.0177 −0.0003 | 0.73 | 3.478 | 11 |
| 23 | F 15 | −0.0006 −0.0018 −0.0199 | 0.69 | 3.078 | 11 |
| 24 | F 15 | −0.0165 −0.0113 0.0002 | 1.78 | 8.256 | 11 |
| 25 | F 17 | −0.0094 0.0177 −0.0003 | 0.24 | 1.154 | 11 |
| 26 | F 17 | −0.0006 −0.0018 −0.0199 | 0.37 | 1.822 | 11 |
| 27 | F 17 | −0.0165 −0.0113 0.0002 | 1.87 | 9.477 | 11 |
| 28 | F 19 | −0.0094 0.0177 −0.0003 | 0.34 | 1.776 | 11 |
| 29 | F 19 | −0.0006 −0.0018 −0.0199 | 0.13 | 0.825 | 11 |
| 30 | F 19 | −0.0165 −0.0113 0.0002 | 1.86 | 9.529 | 11 |
| 31 | F 21 | −0.0094 0.0177 −0.0003 | 0.76 | 3.752 | 11 |
| 32 | F 21 | −0.0006 −0.0018 −0.0199 | 1.06 | 5.113 | 11 |
| 33 | F 21 | −0.0165 −0.0113 0.0002 | 0.40 | 1.666 | 11 |
| 34 | F 23 | −0.0094 0.0177 −0.0003 | 1.00 | 5.105 | 11 |
| 35 | F 23 | −0.0006 −0.0018 −0.0199 | 1.61 | 8.369 | 11 |
| 36 | F 23 | −0.0165 −0.0113 0.0002 | 0.38 | 2.177 | 11 |
| 37 | Cs 25 | −0.0094 0.0177 −0.0003 | 0.39 | 1.946 | 11 |
| 38 | Cs 25 | −0.0006 −0.0018 −0.0199 | 0.38 | 1.902 | 11 |
| 39 | Cs 25 | −0.0165 −0.0113 0.0002 | 0.56 | 2.581 | 11 |
| 40 | Cs 27 | −0.0094 0.0177 −0.0003 | 0.40 | 2.026 | 11 |
| 41 | Cs 27 | −0.0006 −0.0018 −0.0199 | 0.50 | 2.425 | 11 |
| 42 | Cs 27 | −0.0165 −0.0113 0.0002 | 0.51 | 2.741 | 11 |
| 43 | Cs 29 | −0.0094 0.0177 −0.0003 | 0.52 | 1.944 | 11 |
| 44 | Cs 29 | −0.0006 −0.0018 −0.0199 | 0.42 | 2.858 | 11 |
| 45 | Cs 29 | −0.0165 −0.0113 0.0002 | 0.36 | 2.033 | 11 |
| 46 | Cs 31 | −0.0094 0.0177 −0.0003 | 0.64 | 2.486 | 11 |
| 47 | Cs 31 | −0.0006 −0.0018 −0.0199 | 0.48 | 2.129 | 11 |
| 48 | Cs 31 | −0.0165 −0.0113 0.0002 | 0.40 | 2.253 | 11 |
| 49 | Po 33 | −0.0094 0.0177 −0.0003 | 1.59 | 8.022 | 11 |
| 50 | Po 33 | −0.0006 −0.0018 −0.0199 | 1.63 | 7.743 | 11 |
| 51 | Po 33 | −0.0165 −0.0113 0.0002 | 3.26 | 16.035 | 11 |
| 52 | Po 35 | −0.0094 0.0177 −0.0003 | 1.22 | 6.038 | 11 |
| 53 | Po 35 | −0.0006 −0.0018 −0.0199 | 1.30 | 6.504 | 11 |
| 54 | Po 35 | −0.0165 −0.0113 0.0002 | 0.30 | 1.624 | 11 |
| 55 | Po 37 | −0.0094 0.0177 −0.0003 | 4.29 | 20.871 | 11 |
| 56 | Po 37 | −0.0006 −0.0018 −0.0199 | 4.19 | 20.482 | 11 |
| 57 | Po 37 | −0.0165 −0.0113 0.0002 | 4.93 | 24.389 | 11 |
| 58 | Po 39 | −0.0094 0.0177 −0.0003 | 3.78 | 18.571 | 11 |
| 59 | Po 39 | −0.0006 −0.0018 −0.0199 | 3.87 | 18.940 | 11 |
| 60 | Po 39 | −0.0165 −0.0113 0.0002 | 4.35 | 22.438 | 11 |
| 61 | F 1 | 0.0094 −0.0177 0.0003 | 1.48 | 6.003 | 11 |
| 62 | F 1 | 0.0006 0.0018 0.0199 | 0.87 | 4.306 | 11 |
| 63 | F 1 | 0.0165 0.0113 −0.0002 | 0.53 | 3.265 | 11 |
| 64 | F 3 | 0.0094 −0.0177 0.0003 | 0.91 | 4.510 | 11 |
| 65 | F 3 | 0.0006 0.0018 0.0199 | 0.85 | 3.843 | 11 |
| 66 | F 3 | 0.0165 0.0113 −0.0002 | 1.32 | 6.865 | 11 |
| 67 | F 5 | 0.0094 −0.0177 0.0003 | 1.03 | 4.575 | 11 |
| 68 | F 5 | 0.0006 0.0018 0.0199 | 0.87 | 4.024 | 11 |
| 69 | F 5 | 0.0165 0.0113 −0.0002 | 1.39 | 6.731 | 11 |
| 70 | F 7 | 0.0094 −0.0177 0.0003 | 1.38 | 6.601 | 11 |
| 71 | F 7 | 0.0006 0.0018 0.0199 | 0.83 | 4.527 | 11 |
| 72 | F 7 | 0.0165 0.0113 −0.0002 | 0.68 | 3.493 | 11 |
| 73 | F 9 | 0.0094 −0.0177 0.0003 | 0.61 | 2.555 | 11 |
| 74 | F 9 | 0.0006 0.0018 0.0199 | 0.36 | 1.721 | 11 |
| 75 | F 9 | 0.0165 0.0113 −0.0002 | 2.02 | 10.100 | 11 |
| 76 | F 11 | 0.0094 −0.0177 0.0003 | 0.54 | 2.642 | 11 |
| 77 | F 11 | 0.0006 0.0018 0.0199 | 0.20 | 1.921 | 11 |
| 78 | F 11 | 0.0165 0.0113 −0.0002 | 2.21 | 10.515 | 11 |
| 79 | F 13 | 0.0094 −0.0177 0.0003 | 0.52 | 3.246 | 11 |
| 80 | F 13 | 0.0006 0.0018 0.0199 | 0.56 | 3.128 | 11 |
| 81 | F 13 | 0.0165 0.0113 −0.0002 | 1.35 | 7.382 | 11 |
| 82 | F 15 | 0.0094 −0.0177 0.0003 | 0.65 | 3.387 | 11 |
| 83 | F 15 | 0.0006 0.0018 0.0199 | 0.48 | 3.139 | 11 |
| 84 | F 15 | 0.0165 0.0113 −0.0002 | 1.69 | 9.003 | 11 |
| 85 | F 17 | 0.0094 −0.0177 0.0003 | 0.25 | 1.210 | 11 |
| 86 | F 17 | 0.0006 0.0018 0.0199 | 0.40 | 1.804 | 11 |
| 87 | F 17 | 0.0165 0.0113 −0.0002 | 2.11 | 10.462 | 11 |
| 88 | F 19 | 0.0094 −0.0177 0.0003 | 0.34 | 1.761 | 11 |
| 89 | F 19 | 0.0006 0.0018 0.0199 | 0.10 | 0.952 | 11 |
| 90 | F 19 | 0.0165 0.0113 −0.0002 | 1.79 | 8.783 | 11 |
| 91 | F 21 | 0.0094 −0.0177 0.0003 | 0.72 | 3.589 | 11 |
| 92 | F 21 | 0.0006 0.0018 0.0199 | 1.07 | 5.559 | 11 |
| 93 | F 21 | 0.0165 0.0113 −0.0002 | 0.30 | 1.765 | 11 |
| 94 | F 23 | 0.0094 −0.0177 0.0003 | 1.09 | 5.371 | 11 |
| 95 | F 23 | 0.0006 0.0018 0.0199 | 1.64 | 7.658 | 11 |
| 96 | F 23 | 0.0165 0.0113 −0.0002 | 0.50 | 2.182 | 11 |
| 97 | Cs 25 | 0.0094 −0.0177 0.0003 | 0.38 | 1.887 | 11 |
| 98 | Cs 25 | 0.0006 0.0018 0.0199 | 0.38 | 1.838 | 11 |
| 99 | Cs 25 | 0.0165 0.0113 −0.0002 | 0.46 | 2.519 | 11 |
| 100 | Cs 27 | 0.0094 −0.0177 0.0003 | 0.41 | 2.057 | 11 |
| 101 | Cs 27 | 0.0006 0.0018 0.0199 | 0.47 | 2.411 | 11 |
| 102 | Cs 27 | 0.0165 0.0113 −0.0002 | 0.60 | 2.801 | 11 |
| 103 | Cs 29 | 0.0094 −0.0177 0.0003 | 0.25 | 1.897 | 11 |
| 104 | Cs 29 | 0.0006 0.0018 0.0199 | 0.73 | 2.837 | 11 |
| 105 | Cs 29 | 0.0165 0.0113 −0.0002 | 0.45 | 2.030 | 11 |
| 106 | Cs 31 | 0.0094 −0.0177 0.0003 | 0.35 | 2.470 | 11 |
| 107 | Cs 31 | 0.0006 0.0018 0.0199 | 0.38 | 2.191 | 11 |
| 108 | Cs 31 | 0.0165 0.0113 −0.0002 | 0.51 | 2.254 | 11 |
| 109 | Po 33 | 0.0094 −0.0177 0.0003 | 1.61 | 7.975 | 11 |
| 110 | Po 33 | 0.0006 0.0018 0.0199 | 1.43 | 7.610 | 11 |
| 111 | Po 33 | 0.0165 0.0113 −0.0002 | 3.10 | 15.843 | 11 |
| 112 | Po 35 | 0.0094 −0.0177 0.0003 | 1.27 | 6.321 | 11 |
| 113 | Po 35 | 0.0006 0.0018 0.0199 | 1.34 | 6.632 | 11 |
| 114 | Po 35 | 0.0165 0.0113 −0.0002 | 0.35 | 1.671 | 11 |
| 115 | Po 37 | 0.0094 −0.0177 0.0003 | 4.01 | 20.674 | 11 |
| 116 | Po 37 | 0.0006 0.0018 0.0199 | 4.13 | 21.124 | 11 |
| 117 | Po 37 | 0.0165 0.0113 −0.0002 | 4.85 | 24.556 | 11 |
| 118 | Po 39 | 0.0094 −0.0177 0.0003 | 3.67 | 18.694 | 11 |
| 119 | Po 39 | 0.0006 0.0018 0.0199 | 3.63 | 18.562 | 11 |
| 120 | Po 39 | 0.0165 0.0113 −0.0002 | 4.60 | 22.331 | 11 |

## The run that the report quotes

```
DAV:   5    -0.843964777633E+03    0.76382E-02   -0.16545E-02  6576   0.100E+00    0.301E-01
DAV:   6    -0.843964692025E+03    0.85607E-04   -0.85391E-03  6560   0.454E-01    0.904E-02
DAV:   7    -0.843964735596E+03   -0.43571E-04   -0.45993E-04  6544   0.133E-01    0.446E-02
DAV:   8    -0.843964746421E+03   -0.10825E-04   -0.31808E-05  6008   0.308E-02    0.155E-02
DAV:   9    -0.843964755384E+03   -0.89627E-05   -0.13785E-05  5432   0.200E-02    0.507E-03
DAV:  10    -0.843964752452E+03    0.29317E-05   -0.14628E-06  2672   0.126E-02    0.224E-03
DAV:  11    -0.843964752190E+03    0.26268E-06   -0.10092E-06  2496   0.816E-03
   1 F= -.84396475E+03 E0= -.84396475E+03  d E =-.169197-162
```

```
  FREE ENERGIE OF THE ION-ELECTRON SYSTEM (eV)
  ---------------------------------------------------
  free  energy   TOTEN  =      -843.96475219 eV

  energy  without entropy=     -843.96475219  energy(sigma->0) =     -843.96475219
 POSITION                                       TOTAL-FORCE (eV/Angst)
 -----------------------------------------------------------------------------------
     -7.88015      1.83351     -8.58318        -0.007017      0.018890     -0.016395
    -11.35707     -5.46395     -8.45713        -0.004460      0.012262     -0.004321
     -6.12318     -2.02143     -2.15398        -0.019984     -0.000729      0.026924
    -13.40621     -2.13039     -2.14556         0.001587      0.000501     -0.000927
     -3.69831     -1.47349     -2.53036         0.018435      0.007225      0.019725
    -10.98134     -1.58245     -2.52193        -0.003750      0.003303     -0.002149
     -9.46501     -6.26773     -4.98720        -0.000500      0.003024      0.001857
     -5.98809      1.02973     -5.11325         0.024893     -0.053198      0.078632
     -6.20028     -4.25157     -0.63033        -0.002723      0.006550     -0.002344
     -2.72336      3.04588     -0.75638        -0.005123      0.000149     -0.001078
    -10.91586      0.63719     -3.91818        -0.005252     -0.002130      0.003522
     -3.63283      0.74615     -3.92661        -0.002613     -0.001860      0.034525
     -6.10539      4.54447     -0.82687         0.002330     -0.000632     -0.002971
     -9.58231     -2.75299     -0.70082         0.009205     -0.000145      0.001931
     -7.51766     -0.77301     -3.92391         0.022890      0.004079      0.026878
     -4.04074      6.52445     -4.04996         0.004502      0.001726     -0.002649
     -6.41431     -4.00375     -5.46255        -0.007139     -0.004825     -0.002268
     -2.93739      3.29370     -5.58860        -0.000436      0.000250     -0.001147
     -6.20264      4.93048     -5.86539         0.005433      0.002314      0.006832
     -9.67956     -2.36698     -5.73934        -0.002802     -0.001634      0.006582
     -7.92488      2.88599     -2.85036         0.005654     -0.005534     -0.007608
    -11.40180     -4.41147     -2.72432         0.002150     -0.000078      0.000230
    -13.05256      0.67399     -2.02734        -0.003917      0.000166     -0.001415
     -5.76953      0.78295     -2.03576        -0.034353      0.110390      0.160296
     -8.86273      0.20666     -1.49463        -0.012354      0.000686     -0.000318
     -1.57970      0.31562     -1.50306         0.010493      0.005103      0.000875
     -8.31075     -3.74588     -3.23156        -0.003999     -0.002662     -0.006051
     -4.83383      3.55158     -3.35761         0.000475      0.002391     -0.011500
     -8.49580     -4.68368     -7.38883         0.003219     -0.007336     -0.004338
     -5.01888      2.61378     -7.51487        -0.001021     -0.011629      0.005064
     -8.92031      0.40235     -6.10227         0.012958     -0.005771      0.006771
     -1.63728      0.51130     -6.11070        -0.003920     -0.008481      0.003083
     -4.47990     -2.98442     -5.65115        -0.004460      0.017775      0.014956
    -11.76293     -3.09337     -5.64273         0.002106      0.003916      0.003822
     -5.38791     -1.47983     -7.94906         0.001088     -0.008628      0.005157
    -12.67094     -1.58879     -7.94064        -0.000221     -0.001261     -0.001130
     -5.39839     -0.43584     -3.66439        -0.019750     -0.033207     -0.417423
    -12.68204     -0.54662     -3.67587         0.008129     -0.002548     -0.000333
     -4.41798     -3.06843     -0.98001         0.015168     -0.044191      0.072892
    -11.70101     -3.17739     -0.97158        -0.004923     -0.004219      0.005811
 -----------------------------------------------------------------------------------
    total drift:                                0.001212      0.011699      0.021321
```

## Frequencies at the wave vectors that the supercell holds, in THz

(0.500, 0.500, 0.000): 0.71 0.74 0.80 0.90 0.97 1.07 1.09 1.24 1.32 1.42 1.44 1.58 1.64 1.73 1.83 1.87 2.08 2.14 2.30 2.43 2.47 2.56 2.66 2.98 3.05 3.14 3.23 3.42 3.49 3.52 3.86 3.97 4.13 4.27 4.44 4.68 4.82 5.08 5.40 5.44 5.69 5.98 6.48 6.65 7.19 8.02 8.39 9.47 9.66 10.40 10.53 10.93 11.15 11.66 12.17 12.35 12.81 12.87 13.46 13.93

Further known sources of error: the phonons' missing dipole–dipole term.
